# Searches of neighbouring compositions: Zn3BP3O12

DFT here is VASP in r²SCAN+rVV10. “The potential” is a learned interatomic potential.

Zn4BP3O13, as DFT relaxed it:
P1; a 5.140, b 6.882, c 7.334, α 68.3, β 80.0, γ 81.1
Zn 0.554 0.148 0.986
Zn 0.303 0.750 0.407
Zn 0.896 0.442 0.343
Zn 0.004 0.547 0.848
B 0.420 0.858 0.709
P 0.093 0.191 0.741
P 0.448 0.580 0.071
P 0.775 0.960 0.378
O 0.214 0.249 0.892
O 0.865 0.058 0.842
O 0.448 0.809 0.923
O 0.889 0.159 0.345
O 0.532 0.572 0.266
O 0.690 0.838 0.604
O 0.972 0.806 0.303
O 0.170 0.510 0.107
O 0.655 0.442 0.979
O 0.314 0.081 0.632
O 0.265 0.721 0.679
O 0.003 0.408 0.593
O 0.522 0.998 0.273
Zn has 4 O at 1.89–2.15 Å; B has 4 O at 1.42–1.51 Å; P has 4 O at 1.49–1.57 Å.

The relaxation of Zn4BP3O13 on the coarser k-mesh, printed by the script:
step   energy/eV  volume/Å³  force/(eV/Å)  pressure/GPa  cycles
   1  -189.04589    239.296        0.3145         0.699      11
   2  -189.05242    234.592        0.2914         1.497      13
   3  -189.06833    236.247        0.0359        -0.035      12

VASP's OSZICAR for Zn4BP3O13, on the final 5×4×4 k-mesh:
       N       E                     dE             d eps       ncg     rms          rms(c)
DAV:   1    -0.189154257036E+03   -0.18915E+03   -0.50360E+00 14496   0.306E+01    0.253E+00
DAV:   2    -0.189060226710E+03    0.94030E-01   -0.76001E-01 12504   0.330E+01    0.149E+00
DAV:   3    -0.189069466365E+03   -0.92397E-02   -0.11975E-01 16136   0.485E+00    0.109E+00
DAV:   4    -0.189069473534E+03   -0.71684E-05   -0.10955E-02 16440   0.245E+00    0.178E-01
DAV:   5    -0.189069574556E+03   -0.10102E-03   -0.30558E-03 13840   0.135E+00    0.984E-02
DAV:   6    -0.189069546708E+03    0.27848E-04   -0.39389E-04 14120   0.500E-01    0.298E-02
DAV:   7    -0.189069553905E+03   -0.71966E-05   -0.10956E-04 12648   0.174E-01    0.253E-02
DAV:   8    -0.189069546203E+03    0.77019E-05   -0.19213E-05  8024   0.192E-01    0.646E-03
DAV:   9    -0.189069550289E+03   -0.40858E-05   -0.33589E-06  6392   0.823E-02
   1 F= -.18906955E+03 E0= -.18906955E+03  d E =-.746142E-29

Zn4B6O13, as DFT relaxed it:
I-43m; a 7.451, b 7.451, c 7.451, α 90.0, β 90.0, γ 90.0
Zn 8c 0.348 0.348 0.348
B 12d 0.250 0.000 0.500
O 24g 0.140 0.585 0.140
O 2a 0.000 0.000 0.000
Zn has 4 O at 1.96–1.97 Å; B has 4 O at 1.47 Å.

The relaxation of Zn4B6O13 on the coarser k-mesh, printed by the script:
step   energy/eV  volume/Å³  force/(eV/Å)  pressure/GPa  cycles
   1   -206.4639    207.486        0.1494        -0.565      10
   2  -206.46935    206.861        0.0057         0.063      12

VASP's OSZICAR for Zn4B6O13, on the final 5×5×5 k-mesh:
       N       E                     dE             d eps       ncg     rms          rms(c)
DAV:   1    -0.206535567758E+03   -0.20654E+03   -0.45704E+00  3032   0.200E+01    0.203E+00
DAV:   2    -0.206467466591E+03    0.68101E-01   -0.54660E-01  3248   0.193E+01    0.845E-01
DAV:   3    -0.206468817741E+03   -0.13512E-02   -0.58917E-02  3704   0.431E+00    0.435E-01
DAV:   4    -0.206470060045E+03   -0.12423E-02   -0.82621E-03  3480   0.848E-01    0.197E-01
DAV:   5    -0.206470188268E+03   -0.12822E-03   -0.17784E-03  3736   0.633E-01    0.517E-02
DAV:   6    -0.206470116770E+03    0.71498E-04   -0.22319E-04  3592   0.201E-01    0.163E-02
DAV:   7    -0.206470121645E+03   -0.48752E-05   -0.48571E-05  2872   0.534E-02
   1 F= -.20647012E+03 E0= -.20647012E+03  d E =-.235770E-22

The lowest states of the two searches for Zn5BP5O19, in the potential:
group  atoms  Å³/atom  meV/atom
P1        30    12.57       0.0
P1        30    12.83       0.4
P1        60    12.89       2.7
P1        30    13.49       4.5
P1        60    12.86       4.6
P1        60    13.07       5.1
P1        30    12.38       9.8
P1        60    12.20      13.7
P1        60    12.26      15.2
P1        60    12.50      24.3
P1        30    15.28      26.6
P1        30    13.10      29.1

The lowest of them:
P1; a 5.106, b 8.660, c 9.570, α 113.7, β 99.7, γ 94.4
Zn 0.676 0.078 0.474
Zn 0.940 0.739 0.114
Zn 0.988 0.393 0.140
Zn 0.649 0.392 0.369
Zn 0.874 0.974 0.947
B 0.496 0.669 0.838
P 0.426 0.232 0.986
P 0.044 0.712 0.650
P 0.128 0.124 0.299
P 0.668 0.382 0.811
P 0.307 0.716 0.408
O 0.649 0.770 0.977
O 0.420 0.314 0.863
O 0.937 0.529 0.548
O 0.433 0.193 0.369
O 0.585 0.374 0.141
O 0.169 0.802 0.553
O 0.008 0.059 0.403
O 0.495 0.852 0.402
O 0.070 0.645 0.260
O 0.417 0.567 0.420
O 0.751 0.240 0.688
O 0.535 0.503 0.747
O 0.890 0.481 0.956
O 0.132 0.201 0.993
O 0.856 0.824 0.729
O 0.981 0.260 0.273
O 0.552 0.076 0.931
O 0.282 0.730 0.782
O 0.105 0.968 0.139
Zn has 4 or 5 O at 1.90–2.24 Å; B has 3 O at 1.33–1.40 Å; P has 4 O at 1.48–1.60 Å.

The lowest states of the two searches for Zn4B2P4O17, in the potential:
group  atoms  Å³/atom  meV/atom
P1        27    12.52       0.0
P1        54    12.30       5.5
P1        27    12.34       6.6
P1        54    12.32      10.3
P1        27    12.59      10.3
P1        27    12.41      10.6
P1        27    13.54      15.3
P1        27    13.40      18.3
P1        54    12.69      22.1
P1        54    13.20      22.3
P1        27    12.11      23.7
P1        54    12.66      26.4

The lowest of them:
P1; a 5.332, b 7.506, c 9.661, α 70.9, β 74.8, γ 69.8
Zn 0.036 0.263 0.099
Zn 0.115 0.719 0.556
Zn 0.861 0.004 0.745
Zn 0.087 0.378 0.370
B 0.364 0.696 0.783
B 0.312 0.552 0.064
P 0.665 0.123 0.427
P 0.862 0.415 0.777
P 0.677 0.786 0.329
P 0.498 0.842 0.064
O 0.215 0.840 0.688
O 0.794 0.970 0.555
O 0.850 0.249 0.327
O 0.247 0.635 0.928
O 0.825 0.346 0.947
O 0.118 0.476 0.706
O 0.927 0.649 0.392
O 0.227 0.399 0.156
O 0.832 0.270 0.708
O 0.383 0.238 0.474
O 0.733 0.798 0.157
O 0.443 0.637 0.122
O 0.622 0.882 0.904
O 0.628 0.608 0.730
O 0.656 0.004 0.318
O 0.420 0.735 0.398
O 0.255 0.994 0.111
Zn has 4 O at 1.87–2.15 Å; B has 3 O at 1.34–1.39 Å; P has 4 O at 1.47–1.61 Å.

The lowest states of the two searches for Zn4BP3O13, in the potential:
group  atoms  Å³/atom  meV/atom
P1        21    11.39       0.0
P1        42    12.02      17.5
P1        21    11.43      19.4
P1        21    11.17      19.6
P1        21    11.83      20.9
P1        21    11.93      21.0
P1        42    11.78      35.5
P1        42    12.04      35.6
P1        42    11.94      35.8
P1        42    12.10      36.5
P1        42    11.98      37.2
P1        42    11.95      37.9

The lowest of them:
P1; a 5.140, b 6.973, c 7.345, α 68.2, β 79.7, γ 81.0
Zn 0.552 0.156 0.989
Zn 0.307 0.751 0.406
Zn 0.895 0.436 0.342
Zn 0.013 0.540 0.851
B 0.417 0.857 0.710
P 0.093 0.191 0.740
P 0.449 0.580 0.071
P 0.774 0.960 0.379
O 0.216 0.251 0.887
O 0.861 0.067 0.843
O 0.445 0.805 0.923
O 0.880 0.159 0.347
O 0.534 0.574 0.264
O 0.686 0.839 0.603
O 0.975 0.811 0.306
O 0.173 0.507 0.108
O 0.656 0.444 0.980
O 0.310 0.076 0.635
O 0.261 0.722 0.679
O 0.009 0.404 0.589
O 0.525 0.996 0.272
Zn has 4 O at 1.89–2.13 Å; B has 4 O at 1.42–1.50 Å; P has 4 O at 1.49–1.56 Å.

The lowest states of the two searches for Zn2BP3O11, in the potential:
group  atoms  Å³/atom  meV/atom
P1        17    12.71       0.0
P1        17    12.72       0.0
P1        17    12.09       4.6
P1        17    11.63       5.1
P1        34    12.19       9.1
P1        17    12.87      10.0
P1        17    13.76      10.5
P1        34    12.80      10.8
P1        17    12.76      10.9
P1        17    12.77      10.9
P1        17    13.06      11.3
P1        17    13.06      11.3

The lowest of them:
P1; a 4.837, b 5.694, c 8.090, α 95.8, β 96.7, γ 100.2
Zn 0.331 0.729 0.146
Zn 0.990 0.227 0.133
B 0.809 0.795 0.614
P 0.597 0.385 0.381
P 0.327 0.996 0.527
P 0.837 0.714 0.939
O 0.563 0.911 0.633
O 0.373 0.414 0.240
O 0.543 0.740 0.967
O 0.053 0.945 0.011
O 0.785 0.220 0.324
O 0.065 0.983 0.615
O 0.759 0.635 0.455
O 0.261 0.884 0.350
O 0.438 0.277 0.526
O 0.851 0.655 0.750
O 0.947 0.515 0.027
Zn has 4 O at 1.87–2.10 Å; B has 4 O at 1.44–1.49 Å; P has 4 O at 1.48–1.60 Å.

The lowest states of the two searches for Zn5B2P4O18, in the potential:
group  atoms  Å³/atom  meV/atom
P1        29    12.19       0.0
P1        58    12.16       5.4
P1        29    12.37       7.5
P1        29    12.51      11.7
P1        29    12.02      19.4
P1        58    12.13      22.8
P1        58    13.28      38.8
P1        58    11.95      42.2
P1        58    13.07      43.3
P1        58    12.42      44.0
P1        58    13.01      45.7
P1        58    13.05      46.6

The lowest of them:
P1; a 7.254, b 7.705, c 7.992, α 106.7, β 112.3, γ 106.9
Zn 0.103 0.475 0.686
Zn 0.876 0.499 0.302
Zn 0.346 0.767 0.175
Zn 0.566 0.222 0.553
Zn 0.044 0.062 0.170
B 0.752 0.093 0.301
B 0.571 0.794 0.949
P 0.319 0.899 0.685
P 0.437 0.445 0.290
P 0.153 0.157 0.869
P 0.837 0.603 0.937
O 0.107 0.229 0.712
O 0.685 0.562 0.408
O 0.376 0.678 0.940
O 0.844 0.468 0.756
O 0.349 0.288 0.361
O 0.983 0.106 0.931
O 0.064 0.795 0.082
O 0.762 0.942 0.160
O 0.539 0.929 0.847
O 0.781 0.480 0.042
O 0.194 0.967 0.798
O 0.306 0.564 0.270
O 0.909 0.286 0.381
O 0.591 0.038 0.349
O 0.164 0.675 0.552
O 0.354 0.022 0.576
O 0.388 0.312 0.067
O 0.656 0.670 0.849
Zn has 4 or 5 O at 1.87–2.15 Å; B has 3 or 4 O at 1.35–1.51 Å; P has 4 O at 1.48–1.61 Å.

The lowest states of the two searches for Zn4BP5O18, in the potential:
group  atoms  Å³/atom  meV/atom
P1        28    11.37       0.0
P1        28    11.72       0.3
P1        28    11.71       0.4
P1        56    11.98       1.2
P1        28    10.76       2.0
P1        28    10.75       2.0
P1        28    10.72       2.1
P1        28    14.59       2.1
P1        56    10.66       3.7
P1        28    12.08       5.9
P1        28    12.95       9.0
P1        28    12.22       9.9

The lowest of them:
P1; a 6.234, b 6.899, c 7.446, α 85.4, β 86.6, γ 88.0
Zn 0.116 0.444 0.803
Zn 0.801 0.645 0.093
Zn 0.121 0.971 0.836
Zn 0.410 0.042 0.176
B 0.867 0.215 0.578
P 0.924 0.034 0.263
P 0.179 0.765 0.476
P 0.317 0.523 0.195
P 0.637 0.490 0.742
P 0.639 0.911 0.772
O 0.035 0.206 0.697
O 0.128 0.722 0.675
O 0.101 0.043 0.112
O 0.118 0.570 0.083
O 0.338 0.917 0.426
O 0.235 0.562 0.401
O 0.397 0.319 0.203
O 0.425 0.409 0.800
O 0.433 0.966 0.875
O 0.711 0.010 0.195
O 0.493 0.668 0.147
O 0.605 0.715 0.678
O 0.747 0.407 0.573
O 0.704 0.059 0.619
O 0.796 0.470 0.890
O 0.822 0.866 0.896
O 0.947 0.197 0.386
O 0.963 0.828 0.380
Zn has 4 or 5 O at 1.90–2.17 Å; B has 4 O at 1.40–1.51 Å; P has 4 O at 1.47–1.63 Å.
